# Searches of neighbouring compositions: Na9CaCu9Hg6Pd2Br36

DFT here is VASP in r²SCAN+rVV10. “The potential” is a learned interatomic potential.

Na4CaCu4Hg2PdBr16, as DFT relaxed it:
P1; a 7.958, b 8.233, c 13.812, α 72.8, β 81.9, γ 62.7
Na 0.899 0.113 0.041
Na 0.891 0.540 0.283
Na 0.892 0.750 0.790
Na 0.373 0.637 0.024
Ca 0.383 0.138 0.024
Cu 0.019 0.075 0.306
Cu 0.103 0.035 0.483
Cu 0.758 0.152 0.561
Cu 0.504 0.125 0.333
Hg 0.621 0.427 0.782
Hg 0.264 0.205 0.677
Pd 0.348 0.770 0.280
Br 0.522 0.438 0.616
Br 0.045 0.275 0.150
Br 0.201 0.277 0.418
Br 0.220 0.030 0.899
Br 0.136 0.773 0.430
Br 0.731 0.512 0.915
Br 0.575 0.947 0.641
Br 0.577 0.741 0.136
Br 0.969 0.507 0.652
Br 0.547 0.243 0.150
Br 0.700 0.251 0.383
Br 0.721 0.039 0.901
Br 0.570 0.799 0.377
Br 0.245 0.512 0.891
Br 0.040 0.993 0.661
Br 0.115 0.748 0.185
Na has 6 Br at 2.83–3.26 Å; Ca has 6 Br at 2.84–2.93 Å; Cu has 3 or 4 Br at 2.35–2.63 Å; Hg has 2 or 3 Br at 2.49–2.91 Å; Pd has 4 Br at 2.48–2.52 Å.

The relaxation of Na4CaCu4Hg2PdBr16 on the coarser k-mesh, printed by the script:
step   energy/eV  volume/Å³  force/(eV/Å)  pressure/GPa  cycles
   1  -421.96507    773.303        0.4556         0.218      21
   2  -421.96052    757.934        0.4591         0.623      15
   3  -422.07816    770.026        0.1879         0.101      16
   4  -422.07868      766.2        0.1933         0.133      16
   5  -422.07211    767.676        0.1882         0.071      28
   6  -422.09834    768.744        0.0402         0.005      16
   7  -422.09596    768.288        0.0542         0.018      15
   8  -422.10143    768.088        0.0355         0.075      14

VASP's OSZICAR for Na4CaCu4Hg2PdBr16, on the final 4×4×2 k-mesh:
       N       E                     dE             d eps       ncg     rms          rms(c)
DAV:   1    -0.427079252608E+03   -0.42708E+03   -0.49648E+01  9876   0.497E+01    0.245E+01
DAV:   2    -0.422615604115E+03    0.44636E+01   -0.29727E+01  8916   0.426E+01    0.176E+01
DAV:   3    -0.423865650056E+03   -0.12500E+01   -0.74884E+01  9312   0.334E+01    0.758E+00
DAV:   4    -0.422851970704E+03    0.10137E+01   -0.25415E+00  8748   0.157E+01    0.516E+00
DAV:   5    -0.422756614532E+03    0.95356E-01   -0.91225E-01 11580   0.374E+00    0.456E+00
DAV:   6    -0.422575790692E+03    0.18082E+00   -0.87210E-02 12108   0.333E+00    0.390E+00
DAV:   7    -0.422126778070E+03    0.44901E+00   -0.75541E-01  9900   0.143E+01    0.188E+00
DAV:   8    -0.422219291004E+03   -0.92513E-01   -0.11529E+00 11784   0.471E+00    0.290E+00
DAV:   9    -0.422157635561E+03    0.61655E-01   -0.78969E-01 10500   0.371E+00    0.829E-01
DAV:  10    -0.422151275198E+03    0.63604E-02   -0.53592E-02  7812   0.672E-01    0.693E-01
DAV:  11    -0.422153699886E+03   -0.24247E-02   -0.32519E-02  9240   0.173E+00    0.609E-01
DAV:  12    -0.422150000452E+03    0.36994E-02   -0.26399E-02 10056   0.122E+00    0.242E-01
DAV:  13    -0.422151017293E+03   -0.10168E-02   -0.82950E-03 11904   0.501E-01    0.309E-01
DAV:  14    -0.422150499190E+03    0.51810E-03   -0.96105E-04  9528   0.195E-01    0.204E-01
DAV:  15    -0.422150043273E+03    0.45592E-03   -0.92052E-04 11712   0.212E-01    0.959E-02
DAV:  16    -0.422149939682E+03    0.10359E-03   -0.11759E-03 11568   0.208E-01    0.479E-02
DAV:  17    -0.422149943576E+03   -0.38944E-05   -0.14642E-04  7332   0.371E-02    0.527E-02
DAV:  18    -0.422149927606E+03    0.15970E-04   -0.24378E-05  5664   0.329E-02    0.323E-02
DAV:  19    -0.422149924214E+03    0.33923E-05   -0.39930E-06  4152   0.125E-02
   1 F= -.42214992E+03 E0= -.42214992E+03  d E =-.223997E-23

Na3CaCu3Hg2PdBr14, as DFT relaxed it:
P1; a 4.100, b 13.520, c 24.045, α 97.6, β 93.6, γ 92.7
Na 0.120 0.496 0.009
Na 0.079 0.200 0.943
Na 0.202 0.479 0.489
Na 0.564 0.033 0.291
Na 0.125 0.170 0.460
Na 0.873 0.853 0.061
Ca 0.356 0.062 0.635
Ca 0.604 0.348 0.346
Cu 0.796 0.843 0.735
Cu 0.918 0.290 0.645
Cu 0.301 0.625 0.771
Cu 0.736 0.808 0.566
Cu 0.015 0.395 0.196
Cu 0.103 0.728 0.223
Hg 0.273 0.909 0.904
Hg 0.615 0.397 0.844
Hg 0.173 0.858 0.403
Hg 0.484 0.138 0.117
Pd 0.780 0.587 0.627
Pd 0.618 0.645 0.138
Br 0.005 0.263 0.823
Br 0.541 0.749 0.651
Br 0.839 0.784 0.924
Br 0.845 0.142 0.568
Br 0.771 0.554 0.726
Br 0.221 0.892 0.542
Br 0.877 0.012 0.710
Br 0.543 0.068 0.880
Br 0.307 0.554 0.861
Br 0.068 0.433 0.603
Br 0.753 0.622 0.528
Br 0.594 0.358 0.963
Br 0.292 0.807 0.787
Br 0.441 0.263 0.696
Br 0.074 0.192 0.332
Br 0.358 0.808 0.149
Br 0.689 0.731 0.403
Br 0.077 0.243 0.072
Br 0.597 0.634 0.240
Br 0.383 0.980 0.027
Br 0.870 0.054 0.179
Br 0.566 0.020 0.419
Br 0.133 0.492 0.364
Br 0.912 0.491 0.123
Br 0.624 0.649 0.035
Br 0.644 0.323 0.462
Br 0.049 0.885 0.289
Br 0.507 0.327 0.224
Na has 5 or 6 Br at 2.83–3.30 Å; Ca has 6 Br at 2.82–2.99 Å; Cu has 3 or 4 Br at 2.33–2.56 Å; Hg has 3 to 5 Br at 2.50–3.00 Å; Pd has 4 Br at 2.45–2.50 Å.

The relaxation of Na3CaCu3Hg2PdBr14 on the coarser k-mesh, printed by the script:
step   energy/eV  volume/Å³  force/(eV/Å)  pressure/GPa  cycles
   1  -755.22847   1326.135        0.4532         0.469      36
   2   -755.1873   1352.827        0.4479         0.024      16
   3  -755.39775   1325.143         0.132         0.076      20
   4  -755.41767   1317.861        0.0548         0.059      18
   5  -755.42083   1314.932         0.056         0.054      20
   6  -755.42555   1316.736        0.0212         0.082      20

VASP's OSZICAR for Na3CaCu3Hg2PdBr14, on the final 6×2×1 k-mesh:
       N       E                     dE             d eps       ncg     rms          rms(c)
DAV:   1    -0.759728121896E+03   -0.75973E+03   -0.24814E+01  7020   0.289E+01    0.203E+01
DAV:   2    -0.767009940844E+03   -0.72818E+01   -0.10859E+02  6612   0.527E+01    0.547E+01
DAV:   3    -0.762761973273E+03    0.42480E+01   -0.16053E+01  6720   0.111E+01    0.253E+01
DAV:   4    -0.757149253098E+03    0.56127E+01   -0.10337E+01  7392   0.140E+01    0.917E+00
DAV:   5    -0.756593123403E+03    0.55613E+00   -0.87803E+00  7392   0.101E+01    0.571E+00
DAV:   6    -0.755999116776E+03    0.59401E+00   -0.90121E-01  6636   0.868E+00    0.429E+00
DAV:   7    -0.755805186128E+03    0.19393E+00   -0.96259E-01  7596   0.545E+00    0.290E+00
DAV:   8    -0.755772013736E+03    0.33172E-01   -0.19849E-01  7500   0.185E+00    0.213E+00
DAV:   9    -0.755713938993E+03    0.58075E-01   -0.42844E-02  7980   0.184E+00    0.156E+00
DAV:  10    -0.755667528954E+03    0.46410E-01   -0.13929E-01  7680   0.282E+00    0.796E-01
DAV:  11    -0.755671492624E+03   -0.39637E-02   -0.62387E-02  6684   0.685E-01    0.665E-01
DAV:  12    -0.755671190703E+03    0.30192E-03   -0.60535E-03  5868   0.377E-01    0.510E-01
DAV:  13    -0.755670886196E+03    0.30451E-03   -0.19258E-03  6744   0.176E-01    0.357E-01
DAV:  14    -0.755670550226E+03    0.33597E-03   -0.12856E-03  6840   0.235E-01    0.220E-01
DAV:  15    -0.755670439743E+03    0.11048E-03   -0.46231E-04  5748   0.118E-01    0.154E-01
DAV:  16    -0.755670389551E+03    0.50191E-04   -0.15752E-04  5592   0.451E-02    0.120E-01
DAV:  17    -0.755670317702E+03    0.71849E-04   -0.98414E-05  5664   0.652E-02    0.628E-02
DAV:  18    -0.755670306776E+03    0.10926E-04   -0.59758E-05  4776   0.335E-02
   1 F= -.75567031E+03 E0= -.75567031E+03  d E =-.481935E-07

Na3CaCu4Hg2PdBr15, as DFT relaxed it:
P1; a 6.872, b 6.953, c 16.871, α 89.2, β 84.0, γ 62.5
Na 0.551 0.720 0.015
Na 0.279 0.217 0.606
Na 0.617 0.591 0.636
Ca 0.299 0.257 0.823
Cu 0.056 0.206 0.267
Cu 0.912 0.906 0.759
Cu 0.647 0.557 0.433
Cu 0.724 0.124 0.014
Hg 0.001 0.894 0.458
Hg 0.645 0.947 0.235
Pd 0.246 0.343 0.030
Br 0.865 0.794 0.100
Br 0.209 0.093 0.128
Br 0.494 0.404 0.114
Br 0.978 0.285 0.955
Br 0.691 0.955 0.895
Br 0.289 0.588 0.926
Br 0.328 0.560 0.516
Br 0.950 0.276 0.504
Br 0.629 0.874 0.506
Br 0.626 0.204 0.695
Br 0.970 0.545 0.725
Br 0.257 0.922 0.738
Br 0.707 0.523 0.293
Br 0.353 0.216 0.334
Br 0.063 0.860 0.301
Na has 6 Br at 2.83–3.17 Å; Ca has 6 Br at 2.85–2.92 Å; Cu has 4 Br at 2.35–2.59 Å; Hg has 4 Br at 2.50–2.98 Å; Pd has 4 Br at 2.46–2.52 Å.

The relaxation of Na3CaCu4Hg2PdBr15 on the coarser k-mesh, printed by the script:
step   energy/eV  volume/Å³  force/(eV/Å)  pressure/GPa  cycles
   1  -401.79416     711.95        0.4313         0.279      15
   2  -401.78109    697.801        0.4333         0.684      15
   3  -401.90987    710.279        0.0847         0.063      16
   4   -401.9126    710.053         0.066         0.032      16
   5  -401.91548    710.772        0.0242         0.021      16

VASP's OSZICAR for Na3CaCu4Hg2PdBr15, on the final 4×4×2 k-mesh:
       N       E                     dE             d eps       ncg     rms          rms(c)
DAV:   1    -0.402708505319E+03   -0.40271E+03   -0.98386E+00  8625   0.276E+01    0.803E+00
DAV:   2    -0.402213933498E+03    0.49457E+00   -0.56611E+00  8460   0.394E+01    0.949E+00
DAV:   3    -0.402275768893E+03   -0.61835E-01   -0.22872E+01  8280   0.198E+01    0.371E+00
DAV:   4    -0.402089830868E+03    0.18594E+00   -0.39578E-01  8880   0.786E+00    0.235E+00
DAV:   5    -0.402032174256E+03    0.57657E-01   -0.19623E-01 11010   0.291E+00    0.169E+00
DAV:   6    -0.401981537595E+03    0.50637E-01   -0.43920E-02 11460   0.245E+00    0.112E+00
DAV:   7    -0.401950673436E+03    0.30864E-01   -0.11972E-01 11100   0.325E+00    0.385E-01
DAV:   8    -0.401954976531E+03   -0.43031E-02   -0.53737E-02  8790   0.108E+00    0.410E-01
DAV:   9    -0.401953050756E+03    0.19258E-02   -0.16153E-02  7725   0.117E+00    0.222E-01
DAV:  10    -0.401952932423E+03    0.11833E-03   -0.35527E-03  8610   0.445E-01    0.126E-01
DAV:  11    -0.401952863843E+03    0.68579E-04   -0.86645E-04  8070   0.147E-01    0.636E-02
DAV:  12    -0.401952811802E+03    0.52041E-04   -0.46630E-04 10005   0.185E-01    0.440E-02
DAV:  13    -0.401952787180E+03    0.24622E-04   -0.27825E-04  8490   0.140E-01    0.160E-02
DAV:  14    -0.401952782286E+03    0.48943E-05   -0.25352E-05  5640   0.277E-02
   1 F= -.40195278E+03 E0= -.40195278E+03  d E =-.870231E-12

Na4CaCu4Hg3PdBr18, as DFT relaxed it:
P1; a 7.168, b 10.969, c 11.358, α 78.8, β 78.7, γ 85.4
Na 0.782 0.729 0.900
Na 0.900 0.078 0.442
Na 0.925 0.607 0.514
Na 0.160 0.823 0.071
Ca 0.298 0.140 0.771
Cu 0.537 0.365 0.551
Cu 0.344 0.178 0.184
Cu 0.663 0.380 0.913
Cu 0.353 0.896 0.653
Hg 0.423 0.793 0.354
Hg 0.283 0.564 0.769
Hg 0.845 0.406 0.189
Pd 0.810 0.057 0.058
Br 0.935 0.262 0.960
Br 0.721 0.838 0.142
Br 0.456 0.883 0.844
Br 0.091 0.760 0.648
Br 0.578 0.506 0.082
Br 0.651 0.142 0.244
Br 0.663 0.524 0.397
Br 0.181 0.983 0.246
Br 0.202 0.646 0.300
Br 0.962 0.981 0.872
Br 0.660 0.549 0.745
Br 0.410 0.237 0.963
Br 0.202 0.399 0.642
Br 0.633 0.839 0.499
Br 0.118 0.314 0.294
Br 0.241 0.090 0.546
Br 0.112 0.588 0.988
Br 0.686 0.188 0.644
Na has 6 or 7 Br at 2.80–3.26 Å; Ca has 6 Br at 2.83–3.02 Å; Cu has 3 or 4 Br at 2.31–2.53 Å; Hg has 3 or 4 Br at 2.53–2.94 Å; Pd has 4 Br at 2.45–2.49 Å.

The relaxation of Na4CaCu4Hg3PdBr18 on the coarser k-mesh, printed by the script:
step   energy/eV  volume/Å³  force/(eV/Å)  pressure/GPa  cycles
   1  -497.64546    864.197        0.5147          0.38      13
   2  -497.63619    847.026        0.5171         0.767      14
   3  -497.76425     860.32        0.1646         0.132      14
   4  -497.77621     859.42        0.0428         0.005      15
   5  -497.77899    858.229        0.0586         0.056      15
   6  -497.78174    859.334        0.0778        -0.013      16
   7  -497.78669    861.265        0.1093        -0.058      15
   8  -497.78565    861.696        0.1901        -0.042      14
   9  -497.79075      862.6          0.15        -0.038      16
  10  -497.80063    861.375        0.0534        -0.022      16
  11  -497.80119    858.332        0.1271         0.021      17
  12  -497.80398    858.291        0.0272        -0.007      15

VASP's OSZICAR for Na4CaCu4Hg3PdBr18, on the final 4×2×2 k-mesh:
       N       E                     dE             d eps       ncg     rms          rms(c)
DAV:   1    -0.499255184510E+03   -0.49926E+03   -0.10812E+01  6975   0.291E+01    0.171E+01
DAV:   2    -0.509142802546E+03   -0.98876E+01   -0.28844E+02  6585   0.661E+01    0.516E+01
DAV:   3    -0.504551471735E+03    0.45913E+01   -0.11340E+01  6015   0.141E+01    0.246E+01
DAV:   4    -0.498760390342E+03    0.57911E+01   -0.10496E+01  6780   0.198E+01    0.628E+00
DAV:   5    -0.498151239386E+03    0.60915E+00   -0.25574E+00  7470   0.138E+01    0.406E+00
DAV:   6    -0.498006456086E+03    0.14478E+00   -0.13048E+00  7995   0.632E+00    0.246E+00
DAV:   7    -0.497947177915E+03    0.59278E-01   -0.12716E-01  7725   0.246E+00    0.164E+00
DAV:   8    -0.497895452484E+03    0.51725E-01   -0.98686E-02  7710   0.311E+00    0.704E-01
DAV:   9    -0.497893280944E+03    0.21715E-02   -0.83075E-02  7770   0.187E+00    0.460E-01
DAV:  10    -0.497893360509E+03   -0.79566E-04   -0.95302E-03  5535   0.499E-01    0.326E-01
DAV:  11    -0.497892706476E+03    0.65403E-03   -0.71371E-03  7965   0.669E-01    0.175E-01
DAV:  12    -0.497892505841E+03    0.20064E-03   -0.14418E-03  6660   0.260E-01    0.681E-02
DAV:  13    -0.497892508455E+03   -0.26142E-05   -0.35408E-04  6555   0.140E-01    0.626E-02
DAV:  14    -0.497892472229E+03    0.36226E-04   -0.15836E-04  5625   0.113E-01    0.316E-02
DAV:  15    -0.497892466367E+03    0.58625E-05   -0.22587E-05  3870   0.212E-02
   1 F= -.49789247E+03 E0= -.49789247E+03  d E =-.926700E-29

The lowest states of the two searches for Na4CaCu4Hg3PdBr18, in the potential:
group  atoms  Å³/atom  meV/atom
P1        31    27.88       0.0
P1        31    27.77       0.2
P1        62    27.67       0.6
P1        62    27.58       0.9
P1        62    27.58       1.8
P1        62    27.74       2.2
P1        31    27.60       2.5
P1        62    27.88       2.5
P1        62    28.13       2.9
P1        62    28.38       3.1
P1        31    28.32       3.6
P1        62    27.64       3.7

The lowest of them:
P1; a 7.170, b 11.079, c 11.262, α 79.7, β 79.6, γ 84.8
Na 0.779 0.729 0.895
Na 0.886 0.066 0.445
Na 0.947 0.597 0.515
Na 0.165 0.821 0.070
Ca 0.273 0.141 0.776
Cu 0.637 0.353 0.534
Cu 0.338 0.187 0.178
Cu 0.662 0.383 0.905
Cu 0.351 0.892 0.654
Hg 0.413 0.820 0.350
Hg 0.275 0.550 0.772
Hg 0.851 0.408 0.188
Pd 0.802 0.057 0.059
Br 0.930 0.253 0.961
Br 0.712 0.846 0.143
Br 0.449 0.889 0.849
Br 0.095 0.751 0.654
Br 0.590 0.508 0.083
Br 0.652 0.145 0.242
Br 0.668 0.529 0.399
Br 0.177 0.992 0.242
Br 0.219 0.658 0.300
Br 0.953 0.976 0.878
Br 0.648 0.555 0.743
Br 0.407 0.245 0.958
Br 0.194 0.395 0.646
Br 0.631 0.841 0.497
Br 0.112 0.320 0.297
Br 0.221 0.085 0.550
Br 0.117 0.588 0.988
Br 0.671 0.169 0.653
Na has 6 or 7 Br at 2.80–3.38 Å; Ca has 7 Br at 2.82–3.23 Å; Cu has 2 or 4 Br at 2.25–2.58 Å; Hg has 2 or 4 Br at 2.46–2.86 Å; Pd has 4 Br at 2.41–2.46 Å.

The lowest states of the two searches for Na4CaCu4Hg2PdBr16, in the potential:
group  atoms  Å³/atom  meV/atom
P1        28    27.62       0.0
P1        56    27.58       2.3
P1        28    27.20       2.7
P1        28    27.22       3.0
P1        56    27.61       3.3
P1        56    27.70       3.4
P1        28    26.72       4.1
P1        28    27.53       5.7
P1        56    27.39       7.6
P1        56    27.17       7.7
P1        56    27.19       7.7
P1        56    27.09       7.7

The lowest of them:
P1; a 8.002, b 8.236, c 13.844, α 73.1, β 82.4, γ 62.4
Na 0.905 0.106 0.041
Na 0.898 0.540 0.283
Na 0.892 0.749 0.790
Na 0.381 0.636 0.021
Ca 0.381 0.140 0.024
Cu 0.998 0.087 0.308
Cu 0.125 0.020 0.488
Cu 0.751 0.165 0.563
Cu 0.498 0.130 0.329
Hg 0.612 0.421 0.787
Hg 0.255 0.211 0.671
Pd 0.356 0.764 0.280
Br 0.510 0.453 0.619
Br 0.050 0.269 0.150
Br 0.201 0.275 0.417
Br 0.220 0.030 0.900
Br 0.145 0.772 0.424
Br 0.735 0.506 0.911
Br 0.562 0.952 0.645
Br 0.576 0.742 0.138
Br 0.968 0.511 0.648
Br 0.554 0.240 0.148
Br 0.696 0.257 0.385
Br 0.717 0.039 0.901
Br 0.572 0.792 0.377
Br 0.245 0.513 0.892
Br 0.034 0.994 0.662
Br 0.131 0.739 0.185
Na has 6 Br at 2.83–3.32 Å; Ca has 6 Br at 2.83–2.92 Å; Cu has 3 or 4 Br at 2.36–2.74 Å; Hg has 2 or 3 Br at 2.44–2.84 Å; Pd has 4 Br at 2.43–2.48 Å.

The lowest states of the two searches for Na3CaCu4Hg2PdBr15, in the potential:
group  atoms  Å³/atom  meV/atom
P1        26    27.38       0.0
P1        26    27.80       1.3
P1        26    27.61       3.2
P1        52    27.36       4.6
P1        26    27.66       5.4
P1        26    27.61       5.7
P1        26    27.43       5.7
P1        26    27.62       5.8
P1        26    27.64       6.2
P1        52    27.71       7.1
P1        52    27.94       7.7
P1        26    27.66       7.8

The lowest of them:
P1; a 6.885, b 6.945, c 16.827, α 89.1, β 84.1, γ 62.9
Na 0.556 0.712 0.016
Na 0.278 0.220 0.604
Na 0.617 0.595 0.637
Ca 0.300 0.259 0.822
Cu 0.060 0.221 0.265
Cu 0.911 0.910 0.761
Cu 0.643 0.559 0.430
Cu 0.748 0.111 0.017
Hg 0.996 0.898 0.457
Hg 0.657 0.934 0.240
Pd 0.236 0.344 0.031
Br 0.863 0.790 0.105
Br 0.210 0.084 0.124
Br 0.485 0.397 0.111
Br 0.979 0.289 0.954
Br 0.681 0.961 0.898
Br 0.277 0.589 0.930
Br 0.320 0.571 0.515
Br 0.949 0.274 0.503
Br 0.633 0.875 0.505
Br 0.624 0.208 0.694
Br 0.973 0.543 0.724
Br 0.260 0.922 0.739
Br 0.703 0.524 0.289
Br 0.364 0.212 0.332
Br 0.063 0.862 0.302
Na has 6 Br at 2.82–3.14 Å; Ca has 6 Br at 2.83–2.91 Å; Cu has 4 Br at 2.36–2.59 Å; Hg has 4 Br at 2.46–2.91 Å; Pd has 4 Br at 2.42–2.48 Å.

The lowest of them:
P1; a 10.365, b 11.322, c 14.157, α 69.4, β 72.6, γ 78.4
Na 0.890 0.618 0.098
Na 0.311 0.824 0.514
Na 0.795 0.892 0.371
Na 0.428 0.135 0.289
Na 0.086 0.355 0.333
Na 0.905 0.635 0.637
Na 0.201 0.141 0.655
Na 0.102 0.370 0.859
Ca 0.565 0.416 0.495
Ca 0.568 0.363 0.971
Cu 0.534 0.896 0.170
Cu 0.942 0.054 0.548
Cu 0.399 0.033 0.952
Cu 0.596 0.990 0.684
Cu 0.110 0.949 0.030
Cu 0.846 0.310 0.656
Hg 0.186 0.713 0.283
Hg 0.868 0.223 0.155
Hg 0.748 0.010 0.885
Hg 0.158 0.755 0.821
Pd 0.507 0.481 0.227
Pd 0.504 0.551 0.711
Br 0.670 0.516 0.060
Br 0.336 0.451 0.394
Br 0.362 0.396 0.165
Br 0.657 0.565 0.285
Br 0.385 0.785 0.134
Br 0.534 0.878 0.344
Br 0.048 0.371 0.123
Br 0.140 0.741 0.012
Br 0.679 0.178 0.322
Br 0.441 0.124 0.071
Br 0.973 0.617 0.300
Br 0.836 0.282 0.496
Br 0.772 0.887 0.069
Br 0.180 0.099 0.458
Br 0.021 0.987 0.194
Br 0.681 0.596 0.549
Br 0.337 0.481 0.878
Br 0.343 0.537 0.623
Br 0.656 0.582 0.799
Br 0.356 0.863 0.688
Br 0.562 0.890 0.868
Br 0.040 0.381 0.663
Br 0.103 0.766 0.457
Br 0.647 0.244 0.795
Br 0.472 0.179 0.604
Br 0.971 0.629 0.837
Br 0.842 0.239 0.973
Br 0.788 0.907 0.574
Br 0.208 0.110 0.878
Br 0.971 0.996 0.738
Na has 4 to 6 Br at 2.77–3.43 Å; Ca has 6 or 7 Br at 2.78–3.07 Å; Cu has 3 or 4 Br at 2.35–2.64 Å; Hg has 3 or 4 Br at 2.50–2.78 Å; Pd has 4 Br at 2.42–2.45 Å.

The lowest states of the two searches for Na3CaCu3Hg2PdBr14, in the potential:
group  atoms  Å³/atom  meV/atom
P1        48    27.63       0.0
P1        48    27.86       1.4
P1        48    28.05       1.5
P1        48    27.48       1.7
P1        48    27.61       1.8
P1        48    28.07       1.9
P1        48    28.03       7.1
P1        48    27.49       7.6
P1        48    28.07       7.7
P1        48    27.66       7.8
P1        48    28.16       8.1
P1        48    27.71       8.1

The lowest of them:
P1; a 4.093, b 13.556, c 24.189, α 97.5, β 93.6, γ 92.7
Na 0.108 0.495 0.005
Na 0.062 0.197 0.944
Na 0.210 0.482 0.488
Na 0.570 0.037 0.292
Na 0.132 0.174 0.465
Na 0.873 0.852 0.065
Ca 0.340 0.069 0.636
Ca 0.611 0.349 0.344
Cu 0.806 0.842 0.735
Cu 0.896 0.300 0.648
Cu 0.321 0.626 0.767
Cu 0.730 0.812 0.566
Cu 0.022 0.398 0.194
Cu 0.131 0.730 0.234
Hg 0.284 0.904 0.904
Hg 0.598 0.393 0.844
Hg 0.196 0.861 0.403
Hg 0.471 0.132 0.116
Pd 0.790 0.587 0.627
Pd 0.616 0.639 0.134
Br 0.983 0.261 0.824
Br 0.542 0.745 0.651
Br 0.839 0.784 0.923
Br 0.828 0.147 0.569
Br 0.789 0.551 0.723
Br 0.224 0.899 0.546
Br 0.857 0.011 0.708
Br 0.523 0.065 0.882
Br 0.309 0.549 0.859
Br 0.075 0.437 0.601
Br 0.762 0.624 0.530
Br 0.580 0.355 0.962
Br 0.300 0.807 0.788
Br 0.421 0.266 0.697
Br 0.081 0.194 0.332
Br 0.360 0.799 0.149
Br 0.721 0.737 0.405
Br 0.072 0.237 0.073
Br 0.620 0.628 0.235
Br 0.381 0.974 0.028
Br 0.845 0.051 0.179
Br 0.559 0.021 0.420
Br 0.142 0.494 0.364
Br 0.898 0.485 0.118
Br 0.615 0.649 0.034
Br 0.650 0.325 0.460
Br 0.059 0.889 0.290
Br 0.513 0.329 0.224
Na has 5 or 6 Br at 2.83–3.24 Å; Ca has 6 Br at 2.82–2.96 Å; Cu has 3 or 4 Br at 2.36–2.62 Å; Hg has 2 to 4 Br at 2.46–2.95 Å; Pd has 4 Br at 2.42–2.46 Å.

The lowest states of the two searches for Na4CaCu5Hg2PdBr17, in the potential:
group  atoms  Å³/atom  meV/atom
P1        60    26.94       0.0
P1        30    27.34       0.3
P1        60    27.28       0.3
P1        30    27.23       0.8
P1        60    27.28       1.0
P1        60    27.29       1.4
P1        60    27.85       6.8
P1        60    27.77       7.5
P1        60    27.66       7.8
P1        60    27.51       8.6
P1        60    27.43       8.7
P1        60    27.91       9.1

The lowest of them:
P1; a 10.431, b 12.706, c 14.124, α 66.4, β 83.0, γ 70.5
Na 0.481 0.273 0.342
Na 0.809 0.794 0.946
Na 0.027 0.209 0.136
Na 0.087 0.993 0.941
Na 0.480 0.274 0.824
Na 0.834 0.737 0.473
Na 0.056 0.181 0.638
Na 0.091 0.995 0.452
Ca 0.769 0.014 0.128
Ca 0.766 0.010 0.625
Cu 0.176 0.844 0.782
Cu 0.497 0.892 0.603
Cu 0.772 0.500 0.157
Cu 0.708 0.372 0.024
Cu 0.515 0.897 0.112
Cu 0.037 0.427 0.356
Cu 0.714 0.373 0.531
Cu 0.108 0.607 0.205
Cu 0.638 0.579 0.297
Cu 0.299 0.427 0.534
Hg 0.112 0.574 0.734
Hg 0.734 0.510 0.753
Hg 0.296 0.418 0.046
Hg 0.186 0.828 0.264
Pd 0.426 0.998 0.786
Pd 0.426 0.000 0.288
Br 0.887 0.183 0.988
Br 0.255 0.956 0.616
Br 0.591 0.684 0.116
Br 0.742 0.310 0.204
Br 0.216 0.307 0.968
Br 0.120 0.654 0.870
Br 0.634 0.842 0.773
Br 0.216 0.153 0.296
Br 0.515 0.163 0.179
Br 0.337 0.835 0.900
Br 0.933 0.982 0.788
Br 0.613 0.018 0.467
Br 0.519 0.437 0.910
Br 0.344 0.513 0.154
Br 0.009 0.470 0.175
Br 0.832 0.518 0.907
Br 0.972 0.812 0.089
Br 0.878 0.192 0.489
Br 0.267 0.968 0.102
Br 0.822 0.534 0.413
Br 0.743 0.320 0.711
Br 0.222 0.307 0.474
Br 0.971 0.815 0.586
Br 0.638 0.847 0.277
Br 0.221 0.154 0.800
Br 0.516 0.161 0.674
Br 0.341 0.834 0.402
Br 0.938 0.983 0.290
Br 0.616 0.021 0.968
Br 0.518 0.444 0.416
Br 0.349 0.502 0.648
Br 0.994 0.488 0.648
Br 0.130 0.635 0.364
Br 0.598 0.687 0.597
Na has 6 Br at 2.83–3.42 Å; Ca has 6 Br at 2.80–2.92 Å; Cu has 3 or 4 Br at 2.36–2.70 Å; Hg has 3 to 5 Br at 2.47–3.05 Å; Pd has 4 Br at 2.42–2.45 Å.
